# Searches of neighbouring compositions: MoXeO3

DFT here is VASP in r²SCAN+rVV10. “The potential” is a learned interatomic potential.

MoXe3O5, as DFT relaxed it:
P1; a 4.003, b 7.323, c 34.922, α 93.1, β 90.5, γ 90.2
Mo 0.997 0.851 0.032
Mo 0.169 0.081 0.950
Mo 0.998 0.352 0.032
Mo 0.168 0.580 0.950
Xe 0.051 0.197 0.454
Xe 0.567 0.744 0.639
Xe 0.073 0.252 0.670
Xe 0.045 0.667 0.312
Xe 0.049 0.636 0.169
Xe 0.090 0.294 0.813
Xe 0.054 0.714 0.528
Xe 0.559 0.223 0.563
Xe 0.548 0.689 0.419
Xe 0.545 0.174 0.343
Xe 0.554 0.129 0.144
Xe 0.605 0.800 0.838
O 0.085 0.334 0.966
O 0.565 0.850 0.027
O 0.602 0.082 0.955
O 0.081 0.598 0.016
O 0.324 0.937 0.741
O 0.804 0.986 0.242
O 0.053 0.858 0.079
O 0.113 0.074 0.902
O 0.532 0.914 0.242
O 0.595 0.011 0.741
O 0.085 0.835 0.965
O 0.566 0.350 0.027
O 0.601 0.582 0.955
O 0.082 0.098 0.017
O 0.575 0.536 0.740
O 0.555 0.388 0.242
O 0.056 0.369 0.080
O 0.111 0.563 0.902
O 0.284 0.315 0.241
O 0.847 0.608 0.739
Mo has 4 O at 1.67–1.94 Å; Xe has 0 to 8 O at 3.52–3.97 Å; O–O contacts of 1.21 Å.

The relaxation of MoXe3O5 on the coarser k-mesh, printed by the script:
step   energy/eV  volume/Å³  force/(eV/Å)  pressure/GPa  cycles
   1  -535.68733   1052.947        0.5129         0.091       5
   2  -535.68733   1052.947        0.5139         0.092      24
   3  -535.69474    1034.19        0.5224         0.265      16
   4  -535.73892   1028.009        0.0409         0.039      11
   5  -535.74236   1028.819        0.0309        -0.029      13
   6  -535.88893   1028.819        0.1043        -0.108      24
   7  -535.88647    1008.74         0.101          0.11      16
   8  -535.90116   1022.241        0.0339        -0.018      17

VASP's OSZICAR for MoXe3O5, on the final 6×3×1 k-mesh:
       N       E                     dE             d eps       ncg     rms          rms(c)
DAV:   1     0.271627730519E+04    0.27163E+04   -0.13479E+05  7455   0.154E+03
DAV:   2    -0.204282929794E+03   -0.29206E+04   -0.27404E+04 11730   0.689E+02
DAV:   3    -0.657881686528E+03   -0.45360E+03   -0.44740E+03 10740   0.224E+02
DAV:   4    -0.678125610296E+03   -0.20244E+02   -0.20094E+02 11565   0.689E+01
DAV:   5    -0.678595112449E+03   -0.46950E+00   -0.46660E+00 11265   0.886E+00
DAV:   6    -0.678619079769E+03   -0.23967E-01   -0.23902E-01 11550   0.232E+00    0.482E+01
DAV:   7    -0.540874581356E+03    0.13774E+03   -0.39788E+01 11280   0.339E+01    0.236E+01
DAV:   8    -0.533453319606E+03    0.74213E+01   -0.50548E+01 12270   0.264E+01    0.138E+01
DAV:   9    -0.533978660210E+03   -0.52534E+00   -0.47829E+00 11640   0.903E+00    0.122E+01
DAV:  10    -0.534938890352E+03   -0.96023E+00   -0.89604E-01 11880   0.532E+00    0.115E+01
DAV:  11    -0.535443365531E+03   -0.50448E+00   -0.24014E+00 11130   0.865E+00    0.290E+00
DAV:  12    -0.535788948205E+03   -0.34558E+00   -0.76401E-01 11430   0.289E+00    0.158E+00
DAV:  13    -0.535851438257E+03   -0.62490E-01   -0.62694E-02 10980   0.106E+00    0.100E+00
DAV:  14    -0.535898651032E+03   -0.47213E-01   -0.49088E-02  9510   0.639E-01    0.601E-01
DAV:  15    -0.535900534099E+03   -0.18831E-02   -0.92238E-03 11865   0.402E-01    0.177E-01
DAV:  16    -0.535901644704E+03   -0.11106E-02   -0.24025E-03 10770   0.169E-01    0.145E-01
DAV:  17    -0.535901527338E+03    0.11737E-03   -0.31371E-04 11355   0.884E-02    0.977E-02
DAV:  18    -0.535901422982E+03    0.10436E-03   -0.27146E-04 10665   0.715E-02    0.391E-02
DAV:  19    -0.535901359783E+03    0.63198E-04   -0.12013E-04  9765   0.377E-02    0.235E-02
DAV:  20    -0.535901266024E+03    0.93759E-04   -0.88754E-05 10320   0.415E-02    0.167E-02
DAV:  21    -0.535901208226E+03    0.57798E-04   -0.68706E-05  9465   0.297E-02    0.208E-02
DAV:  22    -0.535901168612E+03    0.39613E-04   -0.37199E-05  7095   0.308E-02    0.808E-03
DAV:  23    -0.535901164633E+03    0.39793E-05   -0.40966E-05  7800   0.200E-02
   1 F= -.53590116E+03 E0= -.53590116E+03  d E =-.328286E-14  mag=     7.9974

Mo2Xe3O7, as DFT relaxed it:
P1; a 7.326, b 7.732, c 23.498, α 97.2, β 92.9, γ 90.0
Mo 0.550 0.351 0.986
Mo 0.550 0.851 0.985
Mo 0.279 0.233 0.859
Mo 0.279 0.733 0.858
Mo 0.050 0.851 0.985
Mo 0.050 0.351 0.986
Mo 0.779 0.733 0.858
Mo 0.779 0.233 0.859
Xe 0.456 0.744 0.415
Xe 0.999 0.971 0.685
Xe 0.484 0.837 0.597
Xe 0.969 0.942 0.500
Xe 0.832 0.661 0.157
Xe 0.347 0.663 0.241
Xe 0.957 0.414 0.412
Xe 0.500 0.393 0.683
Xe 0.986 0.462 0.596
Xe 0.471 0.280 0.498
Xe 0.323 0.138 0.158
Xe 0.835 0.202 0.245
O 0.855 0.775 0.320
O 0.268 0.722 0.787
O 0.988 0.861 0.338
O 0.267 0.226 0.788
O 0.061 0.360 0.057
O 0.781 0.012 0.869
O 0.063 0.860 0.057
O 0.533 0.779 0.882
O 0.796 0.805 0.962
O 0.533 0.279 0.883
O 0.548 0.072 0.975
O 0.296 0.805 0.962
O 0.281 0.012 0.869
O 0.548 0.572 0.975
O 0.325 0.130 0.329
O 0.768 0.226 0.788
O 0.391 0.273 0.328
O 0.767 0.722 0.787
O 0.561 0.860 0.057
O 0.281 0.513 0.870
O 0.562 0.360 0.057
O 0.033 0.279 0.883
O 0.296 0.305 0.962
O 0.033 0.779 0.882
O 0.048 0.572 0.975
O 0.796 0.305 0.962
O 0.781 0.513 0.870
O 0.048 0.072 0.975
Mo has 5 O at 1.67–2.14 Å, not counting any longer bonds; Xe has 2 to 6 O at 3.44–5.02 Å; O–O contacts of 1.21 Å.

The relaxation of Mo2Xe3O7 on the coarser k-mesh, printed by the script:
step   energy/eV  volume/Å³  force/(eV/Å)  pressure/GPa  cycles
   1  -720.90438   1323.243        0.5082         0.153      24
   2  -720.90651   1306.386        0.5117         0.272      16
   3  -720.98113   1310.419        0.2712         0.122      16
   4  -721.01042   1316.663         0.109         0.077      14
   5  -721.01752   1318.831        0.0162         0.022      13

VASP's OSZICAR for Mo2Xe3O7, on the final 3×3×1 k-mesh:
       N       E                     dE             d eps       ncg     rms          rms(c)
DAV:   1     0.434181468014E+04    0.43418E+04   -0.19185E+05  5048   0.159E+03
DAV:   2    -0.154701093140E+03   -0.44965E+04   -0.42015E+04  7848   0.787E+02
DAV:   3    -0.919798303244E+03   -0.76510E+03   -0.75954E+03  7192   0.263E+02
DAV:   4    -0.959845727642E+03   -0.40047E+02   -0.39760E+02  7568   0.846E+01
DAV:   5    -0.961069072779E+03   -0.12233E+01   -0.12146E+01  7632   0.129E+01
DAV:   6    -0.961137149172E+03   -0.68076E-01   -0.67797E-01  7816   0.349E+00    0.668E+01
DAV:   7    -0.732527609013E+03    0.22861E+03   -0.71413E+01  7328   0.417E+01    0.321E+01
DAV:   8    -0.718378962391E+03    0.14149E+02   -0.11041E+02  8320   0.362E+01    0.188E+01
DAV:   9    -0.719353607504E+03   -0.97465E+00   -0.10259E+01  7672   0.133E+01    0.167E+01
DAV:  10    -0.721479681200E+03   -0.21261E+01   -0.20640E+00  7936   0.735E+00    0.162E+01
DAV:  11    -0.720926512685E+03    0.55317E+00   -0.34335E+00  7800   0.107E+01    0.483E+00
DAV:  12    -0.721050515905E+03   -0.12400E+00   -0.14810E+00  7840   0.445E+00    0.245E+00
DAV:  13    -0.721043228788E+03    0.72871E-02   -0.73557E-02  7592   0.125E+00    0.170E+00
DAV:  14    -0.721049651456E+03   -0.64227E-02   -0.21045E-02  7528   0.629E-01    0.117E+00
DAV:  15    -0.721043608659E+03    0.60428E-02   -0.15759E-02  8200   0.623E-01    0.270E-01
DAV:  16    -0.721044400429E+03   -0.79177E-03   -0.70379E-03  7608   0.282E-01    0.269E-01
DAV:  17    -0.721044093953E+03    0.30648E-03   -0.79438E-04  7440   0.135E-01    0.188E-01
DAV:  18    -0.721043905024E+03    0.18893E-03   -0.15304E-04  6872   0.622E-02    0.888E-02
DAV:  19    -0.721043709744E+03    0.19528E-03   -0.20953E-04  6904   0.655E-02    0.316E-02
DAV:  20    -0.721043561617E+03    0.14813E-03   -0.17360E-04  6648   0.540E-02    0.252E-02
DAV:  21    -0.721043491589E+03    0.70028E-04   -0.13102E-04  6176   0.385E-02    0.401E-02
DAV:  22    -0.721043414032E+03    0.77556E-04   -0.53485E-05  5032   0.484E-02    0.139E-02
DAV:  23    -0.721043412385E+03    0.16476E-05   -0.93053E-05  4744   0.254E-02
   1 F= -.72104341E+03 E0= -.72104341E+03  d E =-.117414E-26  mag=     3.9982

O, as DFT relaxed it:
C2/m; a 5.628, b 3.272, c 4.215, α 90.0, β 121.6, γ 90.0
O 4i 0.521 0.500 0.156
O–O contacts of 1.21 Å.

The relaxation of O on the coarser k-mesh, printed by the script:
step  energy/eV  volume/Å³  force/(eV/Å)  pressure/GPa  cycles
   1    -11.602     37.096        1.6861          -3.3      19
   2   -11.6032     36.359        1.6812        -3.323      12
   3   -11.6108     32.084        1.4125         -2.62      13
   4  -11.61164     31.813        1.3278         3.004      12
   5  -11.62405     36.474        0.3525        -0.935      14
   6  -11.62739     34.811        0.1658        -0.515      12
   7  -11.62689     31.366        0.0635          0.44      13
   8  -11.63092     33.064        0.2554        -0.515      13
   9  -11.63252     32.194          0.31        -0.506      11
  10  -11.63317      32.34        0.2846         0.635      12
  11  -11.63546     32.888        0.1295        -0.302      12
  12  -11.63578     32.996         0.105        -0.259      11
  13  -11.63597     33.188        0.0412        -0.012      12
  14  -11.63599     33.132        0.0677        -0.212      12
  15  -11.63602     33.067        0.0034        -0.077      12

VASP's OSZICAR for O, on the final 13×12×9 k-mesh:
       N       E                     dE             d eps       ncg     rms          rms(c)
DAV:   1     0.924375863719E+02    0.92438E+02   -0.62604E+03 53468   0.766E+02
DAV:   2    -0.906660554655E+01   -0.10150E+03   -0.86607E+02 66448   0.290E+02
DAV:   3    -0.157668551787E+02   -0.67002E+01   -0.65995E+01 77008   0.691E+01
DAV:   4    -0.158820918928E+02   -0.11524E+00   -0.11513E+00 69795   0.116E+01
DAV:   5    -0.158847923433E+02   -0.27005E-02   -0.27000E-02 74708   0.195E+00
DAV:   6    -0.158848737727E+02   -0.81429E-04   -0.81420E-04 71703   0.354E-01    0.607E+00
DAV:   7    -0.115517134293E+02    0.43332E+01   -0.76152E-01 62235   0.124E+01    0.411E+00
DAV:   8    -0.116418191691E+02   -0.90106E-01   -0.29693E-01 72888   0.553E+00    0.193E+00
DAV:   9    -0.116138672033E+02    0.27952E-01   -0.87766E-02 82500   0.281E+00    0.983E-01
DAV:  10    -0.116348088919E+02   -0.20942E-01   -0.29328E-02 63384   0.196E+00    0.320E-01
DAV:  11    -0.116356512705E+02   -0.84238E-03   -0.21235E-03 70114   0.524E-01    0.127E-01
DAV:  12    -0.116357507495E+02   -0.99479E-04   -0.32635E-04 62334   0.227E-01    0.687E-02
DAV:  13    -0.116358715264E+02   -0.12078E-03   -0.10600E-04 60805   0.107E-01    0.123E-02
DAV:  14    -0.116358759676E+02   -0.44412E-05   -0.63768E-06 76545   0.201E-02    0.783E-03
DAV:  15    -0.116358776485E+02   -0.16809E-05   -0.58873E-06 62097   0.245E-02    0.395E-03
DAV:  16    -0.116358775743E+02    0.74216E-07   -0.82426E-07 63189   0.829E-03
   1 F= -.11635878E+02 E0= -.11635878E+02  d E =-.120708E-17  mag=     2.0000

The lowest of them:
P-1; a 7.356, b 7.793, c 16.919, α 86.9, β 84.9, γ 81.2
Mo 2i 0.827 0.039 0.999
Mo 2i 0.061 0.292 0.855
Mo 2i 0.490 0.796 0.148
Mo 2i 0.327 0.539 0.999
Mo 2i 0.561 0.792 0.854
Mo 2i 0.990 0.296 0.148
Xe 2i 0.159 0.512 0.386
Xe 2i 0.843 0.986 0.614
Xe 2i 0.675 0.810 0.387
Xe 2i 0.335 0.693 0.587
O 2i 0.732 0.641 0.931
O 2i 0.364 0.973 0.078
O 2i 0.871 0.274 0.940
O 2i 0.497 0.617 0.073
O 2i 0.956 0.487 0.805
O 2i 0.691 0.680 0.193
O 2i 0.683 0.248 0.787
O 2i 0.965 0.872 0.201
O 2i 0.233 0.141 0.931
O 2i 0.864 0.473 0.077
O 2i 0.371 0.774 0.940
O 2i 0.997 0.116 0.073
O 2i 0.456 0.987 0.805
O 2i 0.191 0.181 0.194
O 2i 0.183 0.750 0.787
O 2i 0.466 0.372 0.201
Mo has 5 or 6 O at 1.66–2.13 Å, not counting any longer bonds; Xe has 2 to 4 O at 3.41–4.10 Å; Mo–Mo contacts of 2.53 Å.

The lowest states of the two searches for Mo2Xe3O7, in the potential:
group  atoms  Å³/atom  meV/atom
P1        48    27.57       0.0
P1        24    27.72       0.6
P1        24    27.94       0.9
P1        48    27.55       5.6
P1        48    25.05       7.3
P1        48    25.30       7.7
P-1       48    25.75      25.3
P1        48    25.75      25.4
P1        24    25.97      26.0
P1        48    25.74      26.7
P1        24    25.57      26.8
P1        24    25.84      26.8

The lowest of them:
P1; a 7.356, b 7.861, c 23.112, α 97.5, β 93.1, γ 90.0
Mo 0.550 0.358 0.984
Mo 0.550 0.858 0.984
Mo 0.279 0.227 0.861
Mo 0.280 0.726 0.860
Mo 0.050 0.858 0.984
Mo 0.050 0.358 0.984
Mo 0.779 0.726 0.860
Mo 0.780 0.227 0.861
Xe 0.453 0.741 0.417
Xe 0.000 0.961 0.687
Xe 0.486 0.846 0.602
Xe 0.968 0.944 0.502
Xe 0.834 0.658 0.156
Xe 0.349 0.667 0.237
Xe 0.954 0.416 0.414
Xe 0.499 0.403 0.685
Xe 0.985 0.457 0.600
Xe 0.468 0.277 0.499
Xe 0.325 0.142 0.157
Xe 0.838 0.197 0.240
O 0.854 0.773 0.319
O 0.268 0.722 0.787
O 0.987 0.857 0.337
O 0.266 0.225 0.788
O 0.062 0.361 0.057
O 0.781 0.010 0.868
O 0.064 0.861 0.056
O 0.533 0.778 0.883
O 0.797 0.807 0.961
O 0.533 0.278 0.883
O 0.549 0.074 0.975
O 0.296 0.807 0.961
O 0.281 0.010 0.868
O 0.549 0.574 0.976
O 0.323 0.132 0.328
O 0.768 0.225 0.788
O 0.389 0.272 0.327
O 0.766 0.722 0.787
O 0.561 0.861 0.056
O 0.281 0.511 0.869
O 0.563 0.361 0.057
O 0.033 0.278 0.884
O 0.297 0.307 0.961
O 0.033 0.778 0.883
O 0.049 0.574 0.976
O 0.796 0.307 0.961
O 0.781 0.511 0.869
O 0.049 0.074 0.975
Mo has 4 O at 1.67–1.94 Å; Xe has 2 to 6 O at 3.44–4.91 Å; O–O contacts of 1.21 Å.

The lowest states of the two searches for Mo2XeO5, in the potential:
group  atoms  Å³/atom  meV/atom
P-1       32    19.93       0.0
Cc        32    19.91       0.0
P21/c     32    19.97       0.1
P-1       32    20.14       0.5
P-1       32    19.91       0.7
P-1       16    19.87       0.7
P-1       16    19.98       0.8
P-1       16    19.96       0.8
P-1       32    19.97       0.8
P-1       32    20.80       1.3
P-1       32    20.90       1.5
P-1       32    20.90       1.5

The lowest of them:
P1; a 4.036, b 11.601, c 14.478, α 70.1, β 89.9, γ 90.0
Mo 0.968 0.624 0.402
Mo 0.024 0.382 0.608
Mo 0.926 0.307 0.395
Mo 0.066 0.698 0.615
Mo 0.526 0.124 0.402
Mo 0.467 0.882 0.608
Mo 0.567 0.807 0.395
Mo 0.425 0.198 0.615
Xe 0.485 0.599 0.099
Xe 0.509 0.406 0.911
Xe 0.012 0.099 0.100
Xe 0.981 0.906 0.911
O 0.504 0.374 0.593
O 0.488 0.631 0.417
O 0.047 0.630 0.735
O 0.946 0.375 0.275
O 0.032 0.563 0.563
O 0.960 0.443 0.447
O 0.937 0.224 0.580
O 0.055 0.782 0.430
O 0.016 0.660 0.281
O 0.976 0.346 0.729
O 0.987 0.874 0.593
O 0.005 0.131 0.417
O 0.443 0.130 0.735
O 0.549 0.875 0.275
O 0.460 0.063 0.563
O 0.533 0.943 0.447
O 0.555 0.724 0.580
O 0.438 0.282 0.430
O 0.479 0.160 0.281
O 0.514 0.846 0.729
Mo has 5 O at 1.65–2.12 Å, not counting any longer bonds; Xe has 4 O at 3.49–3.67 Å; Mo–Mo contacts of 2.64 Å.

The lowest states of the two searches for MoXe2O4, in the potential:
group  atoms  Å³/atom  meV/atom
P1        14    26.98       0.0
P1        28    27.01       0.4
P1        28    26.98       0.5
P1        14    27.01       0.7
P1        14    27.16       0.7
P1        28    27.04       0.8
P1        28    28.17       2.2
P1        28    28.05       2.3
P1        14    28.06       2.3
P1        14    28.54       2.9
P1        28    28.38       3.0
P1        28    28.62       3.1

The lowest of them:
P1; a 4.037, b 6.664, c 14.353, α 101.9, β 91.5, γ 90.0
Mo 0.794 0.554 0.124
Mo 0.783 0.005 0.013
Xe 0.348 0.127 0.283
Xe 0.310 0.858 0.681
Xe 0.330 0.436 0.857
Xe 0.831 0.302 0.557
O 0.658 0.751 0.444
O 0.385 0.689 0.415
O 0.359 0.010 0.024
O 0.869 0.605 0.242
O 0.835 0.951 0.895
O 0.883 0.280 0.068
O 0.368 0.550 0.114
O 0.883 0.781 0.070
Mo has 4 O at 1.68–1.88 Å; Xe has 4 to 14 O at 3.60–4.27 Å; O–O contacts of 1.21 Å.

The lowest states of the two searches for Mo3XeO7, in the potential:
group  atoms  Å³/atom  meV/atom
P1        22    17.20       0.0
P1        22    17.67      22.7
P-1       22    17.36      24.3
P-1       22    17.05      26.9
P-1       22    17.37      27.0
P1        22    18.20      29.4
P1        22    17.28      30.1
P-1       22    17.68      32.0
P1        22    17.18      36.6
P1        22    17.18      36.6
P1        22    17.12      39.5
P1        22    17.18      40.0

The lowest of them:
P1; a 5.048, b 5.465, c 13.823, α 82.8, β 89.8, γ 90.0
Mo 0.232 0.444 0.188
Mo 0.731 0.662 0.489
Mo 0.221 0.149 0.485
Mo 0.233 0.988 0.326
Mo 0.722 0.500 0.330
Mo 0.728 0.206 0.627
Xe 0.728 0.050 0.993
Xe 0.225 0.600 0.823
O 0.512 0.239 0.275
O 0.432 0.868 0.447
O 0.523 0.372 0.451
O 0.918 0.593 0.201
O 0.408 0.687 0.276
O 0.117 0.126 0.191
O 0.024 0.277 0.364
O 0.933 0.782 0.368
O 0.906 0.963 0.539
O 0.613 0.524 0.624
O 0.346 0.535 0.076
O 0.010 0.411 0.540
O 0.415 0.057 0.614
O 0.840 0.115 0.739
Mo has 5 or 6 O at 1.67–2.11 Å, not counting any longer bonds; Xe has 5 O at 3.44–3.70 Å; Mo–Mo contacts of 2.47 Å.

The lowest states of the two searches for MoXe3O5, in the potential:
group  atoms  Å³/atom  meV/atom
P1        36    29.25       0.0
P1        36    29.39       0.3
P1        36    29.47       0.4
P1        36    29.45       0.9
P1        36    29.02       0.9
P1        36    29.54       0.9
P1        18    28.90      29.1
P1        18    28.97      29.2
P1        54    28.92      29.4
P1        54    28.92      29.5
P1        18    29.36      29.6
P1        18    29.39      29.6

The lowest of them:
P1; a 4.040, b 7.355, c 35.479, α 92.9, β 90.3, γ 90.1
Mo 0.993 0.851 0.030
Mo 0.180 0.083 0.952
Mo 0.993 0.352 0.030
Mo 0.180 0.582 0.952
Xe 0.047 0.197 0.455
Xe 0.564 0.741 0.637
Xe 0.068 0.249 0.669
Xe 0.040 0.666 0.312
Xe 0.045 0.635 0.166
Xe 0.102 0.297 0.816
Xe 0.053 0.712 0.527
Xe 0.556 0.221 0.563
Xe 0.547 0.689 0.419
Xe 0.542 0.174 0.345
Xe 0.553 0.129 0.142
Xe 0.614 0.803 0.840
O 0.090 0.336 0.967
O 0.567 0.851 0.026
O 0.606 0.083 0.956
O 0.083 0.598 0.015
O 0.311 0.934 0.742
O 0.808 0.987 0.241
O 0.053 0.860 0.077
O 0.120 0.074 0.905
O 0.535 0.920 0.241
O 0.582 0.002 0.742
O 0.090 0.836 0.966
O 0.568 0.350 0.026
O 0.606 0.584 0.956
O 0.084 0.098 0.016
O 0.574 0.541 0.741
O 0.544 0.381 0.240
O 0.055 0.367 0.077
O 0.118 0.567 0.905
O 0.273 0.312 0.240
O 0.846 0.609 0.741
Mo has 4 O at 1.67–1.95 Å; Xe has 0 to 8 O at 3.58–4.09 Å; O–O contacts of 1.21 Å.
